# Excerpts of the magnetic runs: AlAsXeO5 (part 3 of 3)

These runs are our DFT code's, and start from VASP's structure. Unless another functional is named they are based on r²SCAN, with a Hubbard U where the polymorph has one.

The nominal charges in AlAsXeO5 are Al +3, As +5, Xe +2 and O -2.

On the structure relaxed in r2SCAN+EpsX+D4, polymorph S5 (32 atoms, R-3m, 20.784 Å³ an atom). The gaps are between the points of a coarse k-mesh, and so are upper limits
method and order                E (eV)        gap (eV)  net moment (μB)  moments (μB)
r2SCAN+EpsX+D4, lowest order    -54630.91981  7.534     0.0              O |m| 0.00 to 0.57
r2SCAN+EpsX+D4, parallel spins  -54630.91976  7.514     4.0              O |m| 0.00 to 0.57
HSE06+D4, lowest order          -54540.60014  4.145     0.0              O |m| 0.00 to 0.53

The lowest order's own cell after that relaxation, and its moments over 0.3 μB, polymorph S5
a =  -4.7613   2.7490   0.0008  (Å; length 5.498)
b =   4.7542   8.2348   0.0109  (Å; length 9.509)
c =  -1.5851  -2.7585 -12.7257  (Å; length 13.117)
element  fractional position   moment (μB)
O        0.4993 0.4854 0.9542  +0.57
O        0.4996 0.5161 0.0461  +0.57
O        0.9993 0.9853 0.9540  -0.57
O        0.9996 0.0159 0.0460  -0.57

Starting structure, polymorph S6, as r²SCAN+rVV10 relaxed it
atoms  volume (Å³ an atom)
64     20.992

The state that goes on, after relaxation of the cell and atoms in r²SCAN+D4, polymorph S6
state    atoms  volume (Å³ an atom)  space group  E (eV)         gap (eV)  moments (μB)
start 1  64     21.367               R-3m         -109296.33874  2.424     O |m| 0.00 to 0.57

The primitive cell to which the supercells and wavevectors below refer, and its spins, polymorph S6
a =   5.5389  -0.0002  -0.0000  (Å; length 5.539)
b =  -0.0010   9.5935  -0.0016  (Å; length 9.594)
c =  -2.7679  -1.5924  25.7354  (Å; length 25.933)
element  fractional position   moment (μB)
O        0.8925 0.4640 0.7843  +0.57
O        0.6061 0.0340 0.2149  +0.57
O        0.0822 0.5258 0.1679  +0.57
O        0.4158 0.9717 0.8314  +0.57

Collinear spin orders in r²SCAN, polymorph S6, with each oxygen molecule as one spin at its centre: the lowest 14 of 16, each against parallel spins in its own supercell (rows of the matrix on the primitive cell)
supercell    spins     above parallel (meV a primitive cell)  gap (eV)
100/010/001  uudd      -0.434                                 2.44
100/010/001  udud      -0.433                                 2.44
101/011/002  uudddduu  -0.433                                 2.44
101/010/002  uududdud  -0.433                                 2.44
101/010/002  uuuudddd  -0.432                                 2.44
101/010/002  uuuddddu  -0.432                                 2.44
101/011/002  uuuudddd  -0.432                                 2.44
100/011/002  ududdudu  -0.218                                 2.43
100/011/002  uuuddddu  -0.218                                 2.43
100/011/002  uduududd  -0.218                                 2.43
100/011/002  udddduuu  -0.217                                 2.43
100/011/002  uududdud  -0.217                                 2.43
100/011/002  uuuudddd  -0.217                                 2.43
100/010/001  uduu      -0.217                                 2.42

The order that is called the lowest from here on, polymorph S6
uudd in 100/010/001

Heisenberg fit, E = −Σ J s·s′ over pairs of unit spins within 13.61 Å, polymorph S6: 16 orders, rms energy 0.325 meV, rms miss of an order that is left out 0.001 meV
pair  distance (Å)  pairs a cell  J (meV)  error (meV)
O–O   5.53–5.54     12            -0.027   0.000
O–O   9.59–9.60     12            -0.000   0.000
O–O   9.87–9.87     2             -0.000   0.000
O–O   11.08–11.08   12            -0.000   0.000
O–O   11.31–11.33   10            0.000    0.000
O–O   11.33–11.33   2             0.000    0.000

Our DFT code, HSE06, polymorph S6, the lowest order, run in supercell 100/010/001
Crystal: 64 atoms, lattice volume = 1367.518 Å³
Magnetization: 0.0000 μB (224.0000 up, 224.0000 down)
Absolute magnetization: 8.3092 μB (∫|ρ↑−ρ↓|, with the PAW one-centre terms)
E sigma→0 (E₀):  -109072.675731 eV

Our DFT code, HSE06, polymorph S6, a rival (udud in 100/010/001), run in supercell 100/010/001
Crystal: 64 atoms, lattice volume = 1367.518 Å³
Magnetization: 0.0000 μB (224.0000 up, 224.0000 down)
Absolute magnetization: 8.3093 μB (∫|ρ↑−ρ↓|, with the PAW one-centre terms)
E sigma→0 (E₀):  -109072.675731 eV

That rival above the lowest order, polymorph S6. It is the closest among the orders that fit one supercell with the lowest, kept their moments before the hybrid and differ from it in the fitted pairs' alignments. The hybrid's difference is rounded to a hundredth of a meV
functional  meV a primitive cell
r²SCAN      0.001
HSE06       0.000

Classical Monte Carlo on the fitted couplings, without anisotropy, polymorph S6. The order parameter m is the root of the spins' share in their strongest wavevector, and the other columns are the largest cell's. χ is from the net moment's mean square with nothing subtracted, so in a cell with a net moment it grows with the cell
T (K)   m, 480 spins  m, 896 spins  m, 3840 spins  C (k_B a spin)  χ (μB/T a spin)  net moment / saturation  wavevector
0.0126  0.791         0.805         0.571          0.94            0.291            0.002                    0.35 0 0.5
0.0167  0.706         0.699         0.581          1.01            0.291            0.002                    0.35 0 0.25
0.0222  0.693         0.771         0.631          1.04            0.284            0.002                    0.35 0 0.75
0.0295  0.743         0.740         0.613          1.15            0.284            0.003                    0.35 0 0.5
0.0391  0.705         0.728         0.547          1.33            0.311            0.003                    0.35 0 0
0.0519  0.674         0.738         0.575          1.08            0.32             0.004                    0.35 0 0.5
0.0688  0.654         0.619         0.442          1.23            0.339            0.004                    0.35 0 0
0.0913  0.564         0.529         0.400          1.75            0.342            0.005                    0.35 0 0.5
0.121   0.379         0.297         0.171          1.40            0.307            0.005                    0.35 0 0.5
0.161   0.264         0.207         0.110          0.86            0.301            0.006                    0.35 0 0.25
0.213   0.222         0.169         0.090          0.50            0.289            0.007                    0.3 0 0

Peaks in that Monte Carlo, polymorph S6
spins  peak of m's variance (K)  maximum of smoothed C (K)  its height (k_B a spin)
480    0.03                      0.105                      2.07
896    0.06                      0.105                      1.96
3840   0.03                      0.105                      1.92
peak of m's variance for 8 sets of couplings drawn from the fit's errors, each cooled through half as many temperatures, 480 spins (K): 0.04, 0.02, 0.02, 0.02, 0.02, 0.03, 0.03, 0.01
their standard deviation (K): 0.01
m at the lowest temperature (0.0126 K), from the smallest cell to the largest: 0.791, 0.805, 0.571
the largest cell's strongest wavevector at the 13 temperatures below the peak: 0.35 0 0.25 at 5; 0.35 0 0.5 at 4; 0.35 0 0.75 at 3; 0.35 0 0 at 1
its highest m there: 0.678, too low to establish an order with one wavevector
m stays large well above the peak of its variance, so that peak may lie below the temperature at which the order is lost

The lowest order after its own relaxation in r²SCAN+D4, polymorph S6
state         atoms  volume (Å³ an atom)  space group  E (eV)         gap (eV)  moments (μB)
lowest order  64     21.367               R-3m         -109296.33917  2.451     O |m| 0.00 to 0.57


Our DFT code, the lowest of the runs with spin–orbit coupling, polymorph S6. Fully relativistic potentials give this energy a zero of its own
Magnetization: |M| = 0.0000 μB,  M = (+0.0000, +0.0000, -0.0000) μB
E sigma→0 (E₀):  -109273.622095 eV



Our DFT code, high-frequency dielectric tensor by linear response in HSE06, polymorph S6, and the hybrid's share of exact exchange
  2.148   -0.000    0.000
 -0.000    2.162    0.000
  0.000    0.000    2.130
3 / trace = 3 / 6.440 = 0.466
Our DFT code warned that the k-mesh looks too coarse for this response.

On the structure relaxed in r2SCAN+EpsX+D4, polymorph S6 (64 atoms, R-3m, 20.839 Å³ an atom). The gaps are between the points of a coarse k-mesh, and so are upper limits
method and order                E (eV)         gap (eV)  net moment (μB)  moments (μB)
r2SCAN+EpsX+D4, lowest order    -109261.8552   7.467     0.0              O |m| 0.00 to 0.57
r2SCAN+EpsX+D4, parallel spins  -109261.8551   7.445     8.0              O |m| 0.00 to 0.57
HSE06+D4, lowest order          -109081.20885  4.09      0.0              O |m| 0.00 to 0.53

The lowest order's own cell after that relaxation, and its moments over 0.3 μB, polymorph S6
a =   5.4981   0.0001   0.0001  (Å; length 5.498)
b =  -0.0006   9.5102  -0.0011  (Å; length 9.510)
c =  -2.7471  -1.5774  25.5064  (Å; length 25.702)
element  fractional position   moment (μB)
O        0.8931 0.4637 0.7858  +0.57
O        0.6057 0.0344 0.2135  +0.57
O        0.0829 0.5265 0.1677  -0.57
O        0.4156 0.9714 0.8316  -0.57
O        0.3932 0.9636 0.7858  -0.57
O        0.1055 0.5341 0.2135  -0.57
O        0.5828 0.0265 0.1677  +0.57
O        0.9160 0.4716 0.8316  +0.57

Starting structure, polymorph S7, as r²SCAN+rVV10 relaxed it
atoms  volume (Å³ an atom)
64     20.826

The state that goes on, after relaxation of the cell and atoms in r²SCAN+D4, polymorph S7
state    atoms  volume (Å³ an atom)  space group  E (eV)         gap (eV)  moments (μB)
start 1  64     21.461               R-3m         -109296.34003  2.441     O |m| 0.00 to 0.57

The primitive cell to which the supercells and wavevectors below refer, and its spins, polymorph S7
a =   5.5395  -0.0001   0.0008  (Å; length 5.540)
b =  -0.0003   9.5930  -0.0011  (Å; length 9.593)
c =   2.7738  -1.6165  25.8477  (Å; length 26.046)
element  fractional position   moment (μB)
O        0.1065 0.4638 0.7854  +0.57
O        0.3916 0.0369 0.2139  +0.57
O        0.9150 0.5291 0.1672  +0.57
O        0.5829 0.9716 0.8322  +0.57

Collinear spin orders in r²SCAN, polymorph S7, with each oxygen molecule as one spin at its centre: the lowest 14 of 14, each against parallel spins in its own supercell (rows of the matrix on the primitive cell)
supercell    spins     above parallel (meV a primitive cell)  gap (eV)
100/010/001  uudd      -0.434                                 2.45
100/010/002  uuddudud  -0.434                                 2.45
100/010/001  udud      -0.434                                 2.45
101/010/002  uududdud  -0.433                                 2.46
101/010/002  uuuudddd  -0.433                                 2.46
101/010/002  uuuddddu  -0.433                                 2.46
101/010/002  uuuududd  -0.379                                 2.44
100/011/002  uuuudddd  -0.218                                 2.45
100/011/002  uududdud  -0.218                                 2.45
100/011/002  uuuddddu  -0.218                                 2.45
100/010/002  uuuddudd  -0.217                                 2.44
100/010/002  uuudddud  -0.217                                 2.44
100/010/002  uuuuuddd  -0.109                                 2.44
100/010/001  uddu      0.000                                  2.44

The order that is called the lowest from here on, polymorph S7
uudd in 100/010/001

Heisenberg fit, E = −Σ J s·s′ over pairs of unit spins within 13.61 Å, polymorph S7: 14 orders, rms energy 0.329 meV, rms miss of an order that is left out 0.000 meV
pair  distance (Å)  pairs a cell  J (meV)  error (meV)
O–O   5.54–5.54     12            -0.027   0.000
O–O   9.59–9.60     12            -0.000   0.000
O–O   9.87–9.87     2             -0.000   0.000
O–O   11.08–11.08   12            0.000    0.000
O–O   11.31–11.32   12            0.000    0.000

Our DFT code, HSE06, polymorph S7, the lowest order, run in supercell 100/010/001
Crystal: 64 atoms, lattice volume = 1373.533 Å³
Magnetization: 0.0000 μB (224.0000 up, 224.0000 down)
Absolute magnetization: 8.3101 μB (∫|ρ↑−ρ↓|, with the PAW one-centre terms)
E sigma→0 (E₀):  -109072.690293 eV

Our DFT code, HSE06, polymorph S7, a rival (udud in 100/010/001), run in supercell 100/010/001
Crystal: 64 atoms, lattice volume = 1373.533 Å³
Magnetization: 0.0000 μB (224.0000 up, 224.0000 down)
Absolute magnetization: 8.3101 μB (∫|ρ↑−ρ↓|, with the PAW one-centre terms)
E sigma→0 (E₀):  -109072.690293 eV

That rival above the lowest order, polymorph S7. It is the closest among the orders that fit one supercell with the lowest, kept their moments before the hybrid and differ from it in the fitted pairs' alignments. The hybrid's difference is rounded to a hundredth of a meV
functional  meV a primitive cell
r²SCAN      0.001
HSE06       0.000
other orders that lie below that rival in r²SCAN and weren't run in HSE06: 1, the nearest within 0.000 meV of the lowest

Classical Monte Carlo on the fitted couplings, without anisotropy, polymorph S7. The order parameter m is the root of the spins' share in their strongest wavevector, and the other columns are the largest cell's. χ is from the net moment's mean square with nothing subtracted, so in a cell with a net moment it grows with the cell
T (K)   m, 480 spins  m, 896 spins  m, 3840 spins  C (k_B a spin)  χ (μB/T a spin)  net moment / saturation  wavevector
0.0193  0.792         0.748         0.586          1.08            0.306            0.002                    0.35 0 0.75
0.0256  0.725         0.695         0.566          1.00            0.292            0.002                    0.35 0 0
0.034   0.744         0.668         0.595          1.17            0.308            0.003                    0.35 0 0.75
0.0451  0.726         0.638         0.529          0.98            0.302            0.003                    0.35 0 0.5
0.0599  0.647         0.666         0.611          1.09            0.319            0.004                    0.35 0 0.25
0.0794  0.601         0.568         0.454          1.31            0.326            0.005                    0.35 0 0.75
0.105   0.473         0.423         0.269          1.78            0.311            0.005                    0.35 0 0
0.14    0.298         0.234         0.129          1.03            0.293            0.006                    0.35 0 0
0.186   0.237         0.183         0.098          0.63            0.289            0.006                    0.35 0 0.75
0.246   0.210         0.159         0.084          0.44            0.283            0.007                    0.3 0 0

Peaks in that Monte Carlo, polymorph S7
spins  peak of m's variance (K)  maximum of smoothed C (K)  its height (k_B a spin)
480    0.02                      0.105                      1.75
896    0.03                      0.0982                     1.71
3840   0.06                      0.0982                     2.07
peak of m's variance for 8 sets of couplings drawn from the fit's errors, each cooled through half as many temperatures, 480 spins (K): 0.01, 0.03, 0.01, 0.03, 0.02, 0.03, 0.01, 0.03
their standard deviation (K): 0.01
m at the lowest temperature (0.0126 K), from the smallest cell to the largest: 0.803, 0.815, 0.625
the largest cell's strongest wavevector at the 23 temperatures below the peak: 0.35 0 0.5 at 11; 0.35 0 0 at 7; 0.35 0 0.75 at 3; 0.35 0 0.25 at 2
its highest m there: 0.678, too low to establish an order with one wavevector

The lowest order after its own relaxation in r²SCAN+D4, polymorph S7
state         atoms  volume (Å³ an atom)  space group  E (eV)         gap (eV)  moments (μB)
lowest order  64     21.461               R-3m         -109296.34047  2.467     O |m| 0.00 to 0.57


Our DFT code, the lowest of the runs with spin–orbit coupling, polymorph S7. Fully relativistic potentials give this energy a zero of its own
Magnetization: |M| = 0.0000 μB,  M = (+0.0000, +0.0000, +0.0000) μB
E sigma→0 (E₀):  -109273.630232 eV



Our DFT code, high-frequency dielectric tensor by linear response in HSE06, polymorph S7, and the hybrid's share of exact exchange
  2.143   -0.000   -0.000
 -0.000    2.156    0.000
 -0.000    0.000    2.123
3 / trace = 3 / 6.422 = 0.467
Our DFT code warned that the k-mesh looks too coarse for this response.

On the structure relaxed in r2SCAN+EpsX+D4, polymorph S7 (64 atoms, R-3m, 20.797 Å³ an atom). The gaps are between the points of a coarse k-mesh, and so are upper limits
method and order                E (eV)         gap (eV)  net moment (μB)  moments (μB)
r2SCAN+EpsX+D4, lowest order    -109261.78844  7.484     0.0              O |m| 0.00 to 0.57
r2SCAN+EpsX+D4, parallel spins  -109261.78834  7.462     8.0              O |m| 0.00 to 0.57
HSE06+D4, lowest order          -109081.20413  4.097     0.0              O |m| 0.00 to 0.53

The lowest order's own cell after that relaxation, and its moments over 0.3 μB, polymorph S7
a =   5.4982   0.0000   0.0001  (Å; length 5.498)
b =  -0.0001   9.5099   0.0002  (Å; length 9.510)
c =   2.7502  -1.5990  25.4551  (Å; length 25.653)
element  fractional position   moment (μB)
O        0.1051 0.4637 0.7875  +0.57
O        0.3928 0.0369 0.2119  +0.57
O        0.9159 0.5294 0.1660  -0.57
O        0.5822 0.9714 0.8334  -0.57
O        0.6051 0.9638 0.7875  -0.57
O        0.8929 0.5369 0.2119  -0.57
O        0.4158 0.0294 0.1660  +0.57
O        0.0822 0.4714 0.8334  +0.57

Starting structure, polymorph S8, as r²SCAN+rVV10 relaxed it
atoms  volume (Å³ an atom)
64     20.062

The state that goes on, after relaxation of the cell and atoms in r²SCAN+D4, polymorph S8
state    atoms  volume (Å³ an atom)  space group  E (eV)         gap (eV)  moments (μB)
start 1  64     20.736               Cm           -109296.28259  2.124     O |m| 0.00 to 0.57

The primitive cell to which the supercells and wavevectors below refer, and its spins, polymorph S8
a =   5.5388  -0.0002   0.0003  (Å; length 5.539)
b =   0.0000   9.6080  -0.0137  (Å; length 9.608)
c =   2.7393   0.9136  24.9364  (Å; length 25.103)
element  fractional position   moment (μB)
O        0.7254 0.9723 0.5457  +0.57
O        0.5069 0.9303 0.9881  +0.57
O        0.0310 0.4346 0.9393  +0.57
O        0.2015 0.4680 0.5938  +0.57

Collinear spin orders in r²SCAN, polymorph S8, with each oxygen molecule as one spin at its centre: the lowest 14 of 16, each against parallel spins in its own supercell (rows of the matrix on the primitive cell)
supercell    spins     above parallel (meV a primitive cell)  gap (eV)
101/010/002  ududdudu  -0.440                                 2.10
101/010/002  uuuddddu  -0.439                                 2.10
101/011/002  ududdudu  -0.439                                 2.10
101/010/002  uuuudddd  -0.439                                 2.10
101/011/002  uuuudddd  -0.438                                 2.10
100/010/001  udud      -0.433                                 2.09
100/010/001  uudd      -0.432                                 2.09
100/011/002  uududdud  -0.217                                 2.09
100/011/002  ududdudu  -0.217                                 2.09
100/011/002  uudddduu  -0.217                                 2.09
100/011/002  udduduud  -0.217                                 2.09
100/011/002  uuuudddd  -0.216                                 2.09
100/011/002  uuuddddu  -0.216                                 2.09
100/010/001  uudu      -0.216                                 2.09

The order that is called the lowest from here on, polymorph S8
udud in 100/010/001
It lies 0.007 meV a primitive cell above ududdudu in 101/010/002, and is taken because a near-tie goes to the earlier supercell in a fixed list, and to parallel spins.

Heisenberg fit, E = −Σ J s·s′ over pairs of unit spins within 13.61 Å, polymorph S8: 16 orders, rms energy 0.327 meV, rms miss of an order that is left out 0.003 meV
pair  distance (Å)  pairs a cell  J (meV)  error (meV)
O–O   5.54–5.55     12            -0.028   0.000
O–O   9.60–9.61     12            0.000    0.000
O–O   9.82–9.82     2             -0.000   0.000
O–O   11.08–11.09   12            -0.000   0.000
O–O   11.26–11.28   10            0.000    0.000
O–O   11.29–11.30   2             0.000    0.000

Our DFT code, HSE06, polymorph S8, the lowest order, run in supercell 100/010/001
Crystal: 64 atoms, lattice volume = 1327.111 Å³
Magnetization: 0.0000 μB (224.0000 up, 224.0000 down)
Absolute magnetization: 8.3092 μB (∫|ρ↑−ρ↓|, with the PAW one-centre terms)
E sigma→0 (E₀):  -109072.563160 eV

Our DFT code, HSE06, polymorph S8, a rival (uudd in 100/010/001), run in supercell 100/010/001
Crystal: 64 atoms, lattice volume = 1327.111 Å³
Magnetization: 0.0000 μB (224.0000 up, 224.0000 down)
Absolute magnetization: 8.3093 μB (∫|ρ↑−ρ↓|, with the PAW one-centre terms)
E sigma→0 (E₀):  -109072.563159 eV

That rival above the lowest order, polymorph S8. It is the closest among the orders that fit one supercell with the lowest, kept their moments before the hybrid and differ from it in the fitted pairs' alignments. The hybrid's difference is rounded to a hundredth of a meV
functional  meV a primitive cell
r²SCAN      0.001
HSE06       0.000
other orders that lie below that rival in r²SCAN and weren't run in HSE06: 5, the nearest within 0.006 meV of the lowest

Classical Monte Carlo on the fitted couplings, without anisotropy, polymorph S8. The order parameter m is the root of the spins' share in their strongest wavevector, and the other columns are the largest cell's. χ is from the net moment's mean square with nothing subtracted, so in a cell with a net moment it grows with the cell
T (K)   m, 480 spins  m, 896 spins  m, 3840 spins  C (k_B a spin)  χ (μB/T a spin)  net moment / saturation  wavevector
0.013   0.759         0.727         0.588          0.96            0.289            0.002                    0.35 0 0.75
0.0172  0.817         0.835         0.611          1.01            0.295            0.002                    0.35 0 0.75
0.0228  0.740         0.709         0.585          1.05            0.321            0.002                    0.35 0 0.5
0.0303  0.715         0.720         0.538          1.11            0.322            0.003                    0.35 0 0
0.0402  0.739         0.740         0.553          1.35            0.315            0.003                    0.35 0 0
0.0534  0.695         0.723         0.543          1.12            0.291            0.003                    0.35 0 0.75
0.0708  0.628         0.618         0.482          1.26            0.305            0.004                    0.35 0 0.5
0.094   0.576         0.562         0.439          1.32            0.295            0.005                    0.35 0 0
0.125   0.425         0.359         0.214          1.48            0.333            0.006                    0.35 0 0.75
0.166   0.281         0.220         0.119          0.94            0.284            0.006                    0.35 0 0.75
0.22    0.228         0.174         0.093          0.61            0.309            0.007                    0.35 0 0.5

Peaks in that Monte Carlo, polymorph S8
spins  peak of m's variance (K)  maximum of smoothed C (K)  its height (k_B a spin)
480    0.03                      0.108                      1.62
896    0.03                      0.108                      2.04
3840   0.04                      0.108                      1.97
peak of m's variance for 8 sets of couplings drawn from the fit's errors, each cooled through half as many temperatures, 480 spins (K): 0.02, 0.02, 0.02, 0.04, 0.02, 0.02, 0.02, 0.04
their standard deviation (K): 0.01
m at the lowest temperature (0.013 K), from the smallest cell to the largest: 0.759, 0.727, 0.588
the largest cell's strongest wavevector at the 16 temperatures below the peak: 0.35 0 0.75 at 11; 0.35 0 0.5 at 3; 0.35 0 0 at 2
its highest m there: 0.811

The lowest order after its own relaxation in r²SCAN+D4, polymorph S8
state         atoms  volume (Å³ an atom)  space group  E (eV)         gap (eV)  moments (μB)
lowest order  64     20.736               Cm           -109296.28303  2.148     O |m| 0.00 to 0.57


Our DFT code, the lowest of the runs with spin–orbit coupling, polymorph S8. Fully relativistic potentials give this energy a zero of its own
Magnetization: |M| = 0.0000 μB,  M = (-0.0000, +0.0000, +0.0000) μB
E sigma→0 (E₀):  -109273.542547 eV



Our DFT code, high-frequency dielectric tensor by linear response in HSE06, polymorph S8, and the hybrid's share of exact exchange
  2.193   -0.000   -0.000
 -0.000    2.220   -0.001
 -0.000   -0.001    2.166
3 / trace = 3 / 6.579 = 0.456
Our DFT code warned that the k-mesh looks too coarse for this response.

On the structure relaxed in r2SCAN+EpsX+D4, polymorph S8 (64 atoms, Cm, 20.064 Å³ an atom). The gaps are between the points of a coarse k-mesh, and so are upper limits
method and order                E (eV)         gap (eV)  net moment (μB)  moments (μB)
r2SCAN+EpsX+D4, lowest order    -109262.47857  6.923     0.0              O |m| 0.00 to 0.57
r2SCAN+EpsX+D4, parallel spins  -109262.47847  6.905     8.0              O |m| 0.00 to 0.57
HSE06+D4, lowest order          -109081.19156  3.689     0.0              O |m| 0.00 to 0.54

The lowest order's own cell after that relaxation, and its moments over 0.3 μB, polymorph S8
a =   5.4991  -0.0002   0.0017  (Å; length 5.499)
b =   0.0001   9.5251  -0.0218  (Å; length 9.525)
c =   2.7260   0.8841  24.5141  (Å; length 24.681)
element  fractional position   moment (μB)
O        0.7259 0.9712 0.5459  +0.57
O        0.5066 0.9310 0.9879  -0.57
O        0.0305 0.4354 0.9398  +0.57
O        0.2021 0.4670 0.5933  -0.57
O        0.2258 0.4714 0.5455  -0.57
O        0.0069 0.4311 0.9875  +0.57
O        0.5302 0.9352 0.9402  -0.57
O        0.7014 0.9669 0.5936  +0.57
